# A comparison of methods: Hg3Bi5Cl28 (part 1 of 2)

The nominal charges in Hg3Bi5Cl28 are Hg +1, Bi +5 and Cl -1.

VASP's OUTCAR for polymorph F1, relaxed in r2SCAN+D3(BJ)
  FREE ENERGIE OF THE ION-ELECTRON SYSTEM (eV)
  ---------------------------------------------------
  free  energy   TOTEN  =      -641.66894874 eV
  energy  without entropy=     -641.66894874  energy(sigma->0) =     -641.66894874
 Edisp (eV)   -3.75017
  in kB      -0.65744    -0.41516    -0.52589    -0.00487     0.01833     0.05798
  external pressure =       -0.53 kB  Pullay stress =        0.00 kB
 VOLUME and BASIS-vectors are now :
 -----------------------------------------------------------------------------
  energy-cutoff  :      600.00
  volume of cell :     1018.62
      direct lattice vectors                 reciprocal lattice vectors
     8.027878396 -0.010491467  0.011999522     0.124496998 -0.051780598  0.000832182
     3.690478412  8.873444491  0.022561705     0.000188192  0.112687152 -0.027378521
     1.348554295  3.472178715 14.300396955    -0.000104763 -0.000134337  0.069970626
  length of vectors
     8.027894220  9.610315140 14.777549756     0.134838516  0.115965568  0.069970833

VASP's OUTCAR for polymorph F1, relaxed in r2SCAN+D4
  FREE ENERGIE OF THE ION-ELECTRON SYSTEM (eV)
  ---------------------------------------------------
  free  energy   TOTEN  =      -641.11340049 eV
  energy  without entropy=     -641.11340049  energy(sigma->0) =     -641.11340049
  Edisp (eV):   -3.15651
  in kB      -0.50061    -0.02113    -0.32807    -0.01239     0.02787     0.07574
  external pressure =       -0.28 kB  Pullay stress =        0.00 kB
 VOLUME and BASIS-vectors are now :
 -----------------------------------------------------------------------------
  energy-cutoff  :      600.00
  volume of cell :     1030.18
      direct lattice vectors                 reciprocal lattice vectors
     8.045110723 -0.013088939  0.016960806     0.124213637 -0.051520464  0.000777681
     3.695566546  8.910295189  0.029290503     0.000240131  0.112219877 -0.027300872
     1.359094854  3.493668855 14.372634418    -0.000147071 -0.000167899  0.069631387
  length of vectors
     8.045139249  9.646316934 14.853466969     0.134476729  0.115493273  0.069631745

VASP's OUTCAR for polymorph F1, relaxed in r2SCAN+rVV10
  FREE ENERGIE OF THE ION-ELECTRON SYSTEM (eV)
  ---------------------------------------------------
  free  energy   TOTEN  =      -627.32199454 eV
  energy  without entropy=     -627.32199454  energy(sigma->0) =     -627.32199454
  in kB      -0.14965    -0.35380    -0.22631     0.02303     0.06589     0.06619
  external pressure =       -0.24 kB  Pullay stress =        0.00 kB
 VOLUME and BASIS-vectors are now :
 -----------------------------------------------------------------------------
  energy-cutoff  :      600.00
  volume of cell :      996.49
      direct lattice vectors                 reciprocal lattice vectors
     7.994456866  0.007013747  0.071267051     0.125116684 -0.052308171  0.001781175
     3.678503941  8.801272493  0.076496713     0.000139400  0.113794922 -0.026836449
     1.196858270  3.346141524 14.194901659    -0.000628913 -0.000350625  0.070583508
  length of vectors
     7.994777593  9.539373171 14.632988961     0.135622646  0.116916631  0.070587181

VASP's OUTCAR for polymorph F2, relaxed in r2SCAN+D3(BJ)
  FREE ENERGIE OF THE ION-ELECTRON SYSTEM (eV)
  ---------------------------------------------------
  free  energy   TOTEN  =      -641.65831452 eV
  energy  without entropy=     -641.65831452  energy(sigma->0) =     -641.65831452
 Edisp (eV)   -3.80411
  in kB      -0.77903    -0.76996    -0.72470     0.01767    -0.04468     0.00885
  external pressure =       -0.76 kB  Pullay stress =        0.00 kB
 VOLUME and BASIS-vectors are now :
 -----------------------------------------------------------------------------
  energy-cutoff  :      600.00
  volume of cell :     1003.94
      direct lattice vectors                 reciprocal lattice vectors
     8.059204133  0.000000000 -0.000000000     0.124081731  0.051453925  0.031858791
    -3.764923343  9.079155831 -0.000000000     0.000000000  0.110142399  0.030787276
    -1.932470657 -3.835208107 13.720571402     0.000000000  0.000000000  0.072883262
  length of vectors
     8.059204133  9.828820803 14.376972687     0.138053486  0.114364349  0.072883262

VASP's OUTCAR for polymorph F2, relaxed in r2SCAN+D4
  FREE ENERGIE OF THE ION-ELECTRON SYSTEM (eV)
  ---------------------------------------------------
  free  energy   TOTEN  =      -641.09190217 eV
  energy  without entropy=     -641.09190217  energy(sigma->0) =     -641.09190217
  Edisp (eV):   -3.19699
  in kB      -0.77920    -0.63650    -0.66683     0.01767    -0.01807     0.01654
  external pressure =       -0.69 kB  Pullay stress =        0.00 kB
 VOLUME and BASIS-vectors are now :
 -----------------------------------------------------------------------------
  energy-cutoff  :      600.00
  volume of cell :     1015.81
      direct lattice vectors                 reciprocal lattice vectors
     8.087575904  0.001975411 -0.001428527     0.123639526  0.051123680  0.031531828
    -3.767376167  9.112829109 -0.002687983    -0.000021412  0.109735557  0.030522622
    -1.929765470 -3.834145723 13.783245579     0.000012810  0.000026699  0.072561073
  length of vectors
     8.087576271  9.860871400 14.436153466     0.137457700  0.113901376  0.072561079

VASP's OUTCAR for polymorph F2, relaxed in r2SCAN+rVV10
  FREE ENERGIE OF THE ION-ELECTRON SYSTEM (eV)
  ---------------------------------------------------
  free  energy   TOTEN  =      -627.34038606 eV
  energy  without entropy=     -627.34038606  energy(sigma->0) =     -627.34038606
  in kB      -1.05780    -0.96141    -0.87672     0.16421    -0.00249    -0.06591
  external pressure =       -0.97 kB  Pullay stress =        0.00 kB
 VOLUME and BASIS-vectors are now :
 -----------------------------------------------------------------------------
  energy-cutoff  :      600.00
  volume of cell :      984.01
      direct lattice vectors                 reciprocal lattice vectors
     8.013269761 -0.034640313 -0.012044375     0.125064777  0.051604939  0.032395474
    -3.739034237  9.041980375  0.031196777     0.000525952  0.110703941  0.031531733
    -1.927795046 -3.863702018 13.597126722     0.000109576 -0.000208283  0.073501300
  length of vectors
     8.013353685  9.784618509 14.266269383     0.139117702  0.115108164  0.073501677

VASP's OUTCAR for polymorph S72, relaxed in r2SCAN+D3(BJ)
  FREE ENERGIE OF THE ION-ELECTRON SYSTEM (eV)
  ---------------------------------------------------
  free  energy   TOTEN  =      -641.57776707 eV
  energy  without entropy=     -641.57776707  energy(sigma->0) =     -641.57776707
 Edisp (eV)   -3.67398
  in kB      -0.57641    -0.56139    -0.67305    -0.04593     0.01666     0.04324
  external pressure =       -0.60 kB  Pullay stress =        0.00 kB
 VOLUME and BASIS-vectors are now :
 -----------------------------------------------------------------------------
  energy-cutoff  :      600.00
  volume of cell :     1034.14
      direct lattice vectors                 reciprocal lattice vectors
     8.021697471  0.015029422  0.046167636     0.124772219 -0.055362989 -0.001146228
     4.021964635  9.065124912 -0.037479262    -0.000012043  0.110178578 -0.033775049
     2.064328403  4.358077607 14.215876936    -0.000405243  0.000470276  0.070258561
  length of vectors
     8.021844405  9.917363253 15.011510558     0.136508172  0.115239200  0.070261303

VASP's OUTCAR for polymorph S72, relaxed in r2SCAN+D4
  FREE ENERGIE OF THE ION-ELECTRON SYSTEM (eV)
  ---------------------------------------------------
  free  energy   TOTEN  =      -641.04127279 eV
  energy  without entropy=     -641.04127279  energy(sigma->0) =     -641.04127279
  Edisp (eV):   -3.09091
  in kB      -0.80406    -0.68665    -0.83192     0.02404     0.02065     0.01742
  external pressure =       -0.77 kB  Pullay stress =        0.00 kB
 VOLUME and BASIS-vectors are now :
 -----------------------------------------------------------------------------
  energy-cutoff  :      600.00
  volume of cell :     1048.43
      direct lattice vectors                 reciprocal lattice vectors
     8.028781825  0.013996579  0.052617460     0.124655820 -0.055058909 -0.001211543
     4.024358286  9.112008723 -0.031013127     0.000028847  0.109618319 -0.033560880
     2.076545904  4.386113374 14.327940176    -0.000457720  0.000439468  0.069725509
  length of vectors
     8.028966440  9.961180874 15.127455276     0.136279216  0.114640784  0.069728396

VASP's OUTCAR for polymorph S72, relaxed in r2SCAN+rVV10
  FREE ENERGIE OF THE ION-ELECTRON SYSTEM (eV)
  ---------------------------------------------------
  free  energy   TOTEN  =      -627.17582449 eV
  energy  without entropy=     -627.17582449  energy(sigma->0) =     -627.17582449
  in kB      -0.99983    -0.72200    -0.73416    -0.01701     0.05063     0.00018
  external pressure =       -0.82 kB  Pullay stress =        0.00 kB
 VOLUME and BASIS-vectors are now :
 -----------------------------------------------------------------------------
  energy-cutoff  :      600.00
  volume of cell :     1012.33
      direct lattice vectors                 reciprocal lattice vectors
     8.115172286  0.041149444  0.033606950     0.123503369 -0.054939804  0.000286312
     4.006344113  9.006364301  0.038032688    -0.000419306  0.111367385 -0.035110732
     1.920484390  4.389644066 13.900533541    -0.000297444 -0.000171881  0.072035058
  length of vectors
     8.115346200  9.857324057 14.703131232     0.135172284  0.116771716  0.072035877

VASP's OUTCAR for polymorph S60, relaxed in r2SCAN+D3(BJ)
  FREE ENERGIE OF THE ION-ELECTRON SYSTEM (eV)
  ---------------------------------------------------
  free  energy   TOTEN  =      -641.54429483 eV
  energy  without entropy=     -641.54429483  energy(sigma->0) =     -641.54429483
 Edisp (eV)   -3.71555
  in kB      -0.39498    -0.04958    -0.24603     0.05384    -0.02953    -0.00652
  external pressure =       -0.23 kB  Pullay stress =        0.00 kB
 VOLUME and BASIS-vectors are now :
 -----------------------------------------------------------------------------
  energy-cutoff  :      600.00
  volume of cell :     1021.46
      direct lattice vectors                 reciprocal lattice vectors
     8.102505916  0.001976582 -0.015141223     0.123456834 -0.054320343  0.013364668
     4.009413885  9.110227424 -0.008894166    -0.000086959  0.109773574 -0.032203964
     0.288300210  4.059937141 13.838319517     0.000135025  0.000011119  0.072257034
  length of vectors
     8.102520305  9.953477911 14.424468575     0.135539307  0.114399915  0.072257161

VASP's OUTCAR for polymorph S60, relaxed in r2SCAN+D4
  FREE ENERGIE OF THE ION-ELECTRON SYSTEM (eV)
  ---------------------------------------------------
  free  energy   TOTEN  =      -641.00847143 eV
  energy  without entropy=     -641.00847143  energy(sigma->0) =     -641.00847143
  Edisp (eV):   -3.12108
  in kB      -0.67499    -0.73687    -0.58711     0.00245    -0.01161     0.02175
  external pressure =       -0.67 kB  Pullay stress =        0.00 kB
 VOLUME and BASIS-vectors are now :
 -----------------------------------------------------------------------------
  energy-cutoff  :      600.00
  volume of cell :     1036.20
      direct lattice vectors                 reciprocal lattice vectors
     8.101016620  0.037166793 -0.032400994     0.123746256 -0.054578626  0.013640355
     4.048004677  9.179292437  0.004966485    -0.000629906  0.109236058 -0.032187980
     0.276413811  4.118430734 13.971272164     0.000287206 -0.000165405  0.071618519
  length of vectors
     8.101166674 10.032236848 14.568264213     0.135933886  0.113881426  0.071619286

VASP's OUTCAR for polymorph S60, relaxed in r2SCAN+rVV10
  FREE ENERGIE OF THE ION-ELECTRON SYSTEM (eV)
  ---------------------------------------------------
  free  energy   TOTEN  =      -627.19899023 eV
  energy  without entropy=     -627.19899023  energy(sigma->0) =     -627.19899023
  in kB      -0.17484    -0.17305    -0.08726     0.01742     0.06396    -0.04598
  external pressure =       -0.15 kB  Pullay stress =        0.00 kB
 VOLUME and BASIS-vectors are now :
 -----------------------------------------------------------------------------
  energy-cutoff  :      600.00
  volume of cell :      998.48
      direct lattice vectors                 reciprocal lattice vectors
     8.067765003  0.011234995  0.001868502     0.124023173 -0.054695582  0.013214584
     3.977465309  9.021800966  0.011713127    -0.000147013  0.110949433 -0.032353406
     0.302976560  4.004533323 13.731356896    -0.000016751 -0.000087199  0.072851815
  length of vectors
     8.067773042  9.859678501 14.306580449     0.136190966  0.115570502  0.072851869

VASP's OUTCAR for polymorph S61, relaxed in r2SCAN+D3(BJ)
  FREE ENERGIE OF THE ION-ELECTRON SYSTEM (eV)
  ---------------------------------------------------
  free  energy   TOTEN  =      -641.51233662 eV
  energy  without entropy=     -641.51233662  energy(sigma->0) =     -641.51233662
 Edisp (eV)   -3.68774
  in kB      -0.48504    -0.50629    -0.44138     0.03536     0.04553    -0.00438
  external pressure =       -0.48 kB  Pullay stress =        0.00 kB
 VOLUME and BASIS-vectors are now :
 -----------------------------------------------------------------------------
  energy-cutoff  :      600.00
  volume of cell :     1029.31
      direct lattice vectors                 reciprocal lattice vectors
     8.138810041 -0.000427548 -0.007938157     0.122853732 -0.057792651 -0.011602135
     3.826466483  8.136058196 -0.009367219    -0.000018287  0.122889036 -0.025367676
     2.976596597  3.208073061 15.538773641     0.000062750  0.000044557  0.064333924
  length of vectors
     8.138813924  8.990960820 16.143275576     0.136263126  0.125480016  0.064333970

VASP's OUTCAR for polymorph S61, relaxed in r2SCAN+D4
  FREE ENERGIE OF THE ION-ELECTRON SYSTEM (eV)
  ---------------------------------------------------
  free  energy   TOTEN  =      -640.97208486 eV
  energy  without entropy=     -640.97208486  energy(sigma->0) =     -640.97208486
  Edisp (eV):   -3.10788
  in kB      -0.33049    -0.38866    -0.33171     0.06024     0.05066    -0.01441
  external pressure =       -0.35 kB  Pullay stress =        0.00 kB
 VOLUME and BASIS-vectors are now :
 -----------------------------------------------------------------------------
  energy-cutoff  :      600.00
  volume of cell :     1041.64
      direct lattice vectors                 reciprocal lattice vectors
     8.165696671 -0.001331402 -0.010036774     0.122439965 -0.057558028 -0.011533016
     3.838206231  8.167348714 -0.012715741    -0.000011033  0.122404684 -0.025213249
     2.982119702  3.215775822 15.610567296     0.000078713  0.000062699  0.064031218
  length of vectors
     8.165702948  9.024276912 16.214933344     0.135784690  0.124974457  0.064031297

VASP's OUTCAR for polymorph S61, relaxed in r2SCAN+rVV10
  FREE ENERGIE OF THE ION-ELECTRON SYSTEM (eV)
  ---------------------------------------------------
  free  energy   TOTEN  =      -627.16968850 eV
  energy  without entropy=     -627.16968850  energy(sigma->0) =     -627.16968850
  in kB      -0.87691    -0.93675    -0.86548    -0.02574     0.05431    -0.04840
  external pressure =       -0.89 kB  Pullay stress =        0.00 kB
 VOLUME and BASIS-vectors are now :
 -----------------------------------------------------------------------------
  energy-cutoff  :      600.00
  volume of cell :     1010.74
      direct lattice vectors                 reciprocal lattice vectors
     8.095391496 -0.084919750 -0.038057643     0.122844342 -0.059383881 -0.012720061
     3.891512909  8.042595747  0.035360780     0.001182844  0.123874669 -0.024799700
     3.081123601  3.064002930 15.451672119     0.000299860 -0.000429747  0.064743339
  length of vectors
     8.095926335  8.934677916 16.051031365     0.137036410  0.126338267  0.064745459

VASP's OUTCAR for polymorph S94, relaxed in r2SCAN+D3(BJ)
  FREE ENERGIE OF THE ION-ELECTRON SYSTEM (eV)
  ---------------------------------------------------
  free  energy   TOTEN  =      -641.57337326 eV
  energy  without entropy=     -641.57337225  energy(sigma->0) =     -641.57337275
 Edisp (eV)   -3.76242
  in kB      -0.57758    -0.59295    -0.58718     0.05209    -0.05809     0.12739
  external pressure =       -0.59 kB  Pullay stress =        0.00 kB
 VOLUME and BASIS-vectors are now :
 -----------------------------------------------------------------------------
  energy-cutoff  :      600.00
  volume of cell :     1012.89
      direct lattice vectors                 reciprocal lattice vectors
     8.085230015 -0.004831110  0.016157200     0.123640112 -0.054170086  0.004923841
     3.895336650  8.890342432 -0.005939204     0.000126912  0.112406026 -0.029898084
     1.079850416  3.744870127 14.083946466    -0.000141787  0.000109546  0.070984569
  length of vectors
     8.085247602  9.706280000 14.613270587     0.135075977  0.116314342  0.070984795

VASP's OUTCAR for polymorph S94, relaxed in r2SCAN+D4
  FREE ENERGIE OF THE ION-ELECTRON SYSTEM (eV)
  ---------------------------------------------------
  free  energy   TOTEN  =      -641.01773809 eV
  energy  without entropy=     -641.01773794  energy(sigma->0) =     -641.01773801
  Edisp (eV):   -3.15953
  in kB      -0.49380    -0.60486    -0.53169     0.00351    -0.00480     0.06312
  external pressure =       -0.54 kB  Pullay stress =        0.00 kB
 VOLUME and BASIS-vectors are now :
 -----------------------------------------------------------------------------
  energy-cutoff  :      600.00
  volume of cell :     1026.28
      direct lattice vectors                 reciprocal lattice vectors
     8.099994602 -0.009126013  0.035674867     0.123376222 -0.053846982  0.004537015
     3.897770272  8.930143165 -0.006813368     0.000256265  0.111845871 -0.029573654
     1.113518596  3.745763007 14.175910926    -0.000310363  0.000189267  0.070516572
  length of vectors
     8.100078304  9.743721900 14.704663028     0.134691404  0.115689955  0.070517509

VASP's OUTCAR for polymorph S94, relaxed in r2SCAN+rVV10
  FREE ENERGIE OF THE ION-ELECTRON SYSTEM (eV)
  ---------------------------------------------------
  free  energy   TOTEN  =      -627.24325771 eV
  energy  without entropy=     -627.24325771  energy(sigma->0) =     -627.24325771
  in kB      -0.69722    -0.53005    -0.57638     0.00398     0.02134     0.01028
  external pressure =       -0.60 kB  Pullay stress =        0.00 kB
 VOLUME and BASIS-vectors are now :
 -----------------------------------------------------------------------------
  energy-cutoff  :      600.00
  volume of cell :      990.62
      direct lattice vectors                 reciprocal lattice vectors
     8.066728148  0.025960245  0.043524395     0.124111789 -0.054419519  0.005437958
     3.862873175  8.820604407  0.107568388    -0.000208364  0.113819117 -0.029269937
     0.964772354  3.597529211 13.982488952    -0.000384730 -0.000706223  0.071726274
  length of vectors
     8.066887338  9.629975193 14.470072543     0.135627400  0.117522611  0.071730783

VASP's OUTCAR for polymorph F3, relaxed in r2SCAN+D3(BJ)
  FREE ENERGIE OF THE ION-ELECTRON SYSTEM (eV)
  ---------------------------------------------------
  free  energy   TOTEN  =      -641.62949560 eV
  energy  without entropy=     -641.62949560  energy(sigma->0) =     -641.62949560
 Edisp (eV)   -3.79296
  in kB      -0.82447    -0.67441    -0.65396    -0.09583     0.07178     0.04968
  external pressure =       -0.72 kB  Pullay stress =        0.00 kB
 VOLUME and BASIS-vectors are now :
 -----------------------------------------------------------------------------
  energy-cutoff  :      600.00
  volume of cell :     1002.23
      direct lattice vectors                 reciprocal lattice vectors
     8.129788637  0.042389992 -0.025040571     0.123256774 -0.061066748 -0.021449183
     4.027666672  8.197785210 -0.194640737    -0.000652321  0.122187360 -0.004940388
     2.929023229  0.624315789 15.054047314     0.000196588  0.001478240  0.066327764
  length of vectors
     8.129937713  9.135845127 15.349048434     0.139217267  0.122288936  0.066344526

VASP's OUTCAR for polymorph F3, relaxed in r2SCAN+D4
  FREE ENERGIE OF THE ION-ELECTRON SYSTEM (eV)
  ---------------------------------------------------
  free  energy   TOTEN  =      -641.06554957 eV
  energy  without entropy=     -641.06554957  energy(sigma->0) =     -641.06554957
  Edisp (eV):   -3.19185
  in kB      -0.56142    -0.36595    -0.37752    -0.09566     0.02805     0.05048
  external pressure =       -0.43 kB  Pullay stress =        0.00 kB
 VOLUME and BASIS-vectors are now :
 -----------------------------------------------------------------------------
  energy-cutoff  :      600.00
  volume of cell :     1013.33
      direct lattice vectors                 reciprocal lattice vectors
     8.154179084  0.043326496 -0.027983091     0.122886630 -0.060853363 -0.021333477
     4.040587196  8.229355481 -0.199208693    -0.000663532  0.121723739 -0.004885046
     2.932636732  0.622652437 15.116680448     0.000218736  0.001491436  0.066048223
  length of vectors
     8.154342203  9.169968409 15.411102557     0.138778142  0.121823530  0.066065422

VASP's OUTCAR for polymorph F3, relaxed in r2SCAN+rVV10
  FREE ENERGIE OF THE ION-ELECTRON SYSTEM (eV)
  ---------------------------------------------------
  free  energy   TOTEN  =      -627.26757809 eV
  energy  without entropy=     -627.26757809  energy(sigma->0) =     -627.26757809
  in kB      -0.09287     0.13102     0.09346    -0.06664    -0.03153     0.08635
  external pressure =        0.04 kB  Pullay stress =        0.00 kB
 VOLUME and BASIS-vectors are now :
 -----------------------------------------------------------------------------
  energy-cutoff  :      600.00
  volume of cell :      981.99
      direct lattice vectors                 reciprocal lattice vectors
     8.024333359 -0.011450400  0.028733139     0.124609819 -0.059239804 -0.020500734
     3.944011017  8.293011795  0.009078207     0.000199907  0.120496930 -0.007809179
     2.880076212  0.951552938 14.756347800    -0.000242760  0.000041220  0.067812169
  length of vectors
     8.024392971  9.183101325 15.064862839     0.139489217  0.120749879  0.067812616

VASP's OUTCAR for polymorph S34, relaxed in r2SCAN+D3(BJ)
  FREE ENERGIE OF THE ION-ELECTRON SYSTEM (eV)
  ---------------------------------------------------
  free  energy   TOTEN  =      -641.60079534 eV
  energy  without entropy=     -641.60079534  energy(sigma->0) =     -641.60079534
 Edisp (eV)   -3.77380
  in kB      -1.01060    -0.91582    -0.82508     0.05755     0.00836    -0.02639
  external pressure =       -0.92 kB  Pullay stress =        0.00 kB
 VOLUME and BASIS-vectors are now :
 -----------------------------------------------------------------------------
  energy-cutoff  :      600.00
  volume of cell :     1009.81
      direct lattice vectors                 reciprocal lattice vectors
     8.098739284  0.003984297  0.007998355     0.123418487  0.051731839  0.032473832
    -3.814132378  9.106894424 -0.011761795    -0.000088264  0.109814726  0.034668261
    -1.790033459 -4.323552801 13.690671317    -0.000072179  0.000064120  0.073053249
  length of vectors
     8.098744214  9.873361646 14.468303622     0.137705686  0.115157154  0.073053313

VASP's OUTCAR for polymorph S34, relaxed in r2SCAN+D4
  FREE ENERGIE OF THE ION-ELECTRON SYSTEM (eV)
  ---------------------------------------------------
  free  energy   TOTEN  =      -641.03756680 eV
  energy  without entropy=     -641.03756680  energy(sigma->0) =     -641.03756680
  Edisp (eV):   -3.17467
  in kB      -0.80832    -0.50088    -0.53944     0.09494     0.08120    -0.01872
  external pressure =       -0.62 kB  Pullay stress =        0.00 kB
 VOLUME and BASIS-vectors are now :
 -----------------------------------------------------------------------------
  energy-cutoff  :      600.00
  volume of cell :     1021.25
      direct lattice vectors                 reciprocal lattice vectors
     8.123134892  0.007591993  0.008343591     0.123023896  0.051435013  0.032336398
    -3.821624044  9.146803361 -0.009737231    -0.000137610  0.109307059  0.034513485
    -1.796778654 -4.340746570 13.740338860    -0.000074802  0.000046229  0.072783231
  length of vectors
     8.123142725  9.913067985 14.521274266     0.137208171  0.114626492  0.072783285

VASP's OUTCAR for polymorph S34, relaxed in r2SCAN+rVV10
  FREE ENERGIE OF THE ION-ELECTRON SYSTEM (eV)
  ---------------------------------------------------
  free  energy   TOTEN  =      -627.26886668 eV
  energy  without entropy=     -627.26886668  energy(sigma->0) =     -627.26886668
  in kB      -0.57237    -0.39374    -0.60806    -0.06429     0.13441    -0.02642
  external pressure =       -0.52 kB  Pullay stress =        0.00 kB
 VOLUME and BASIS-vectors are now :
 -----------------------------------------------------------------------------
  energy-cutoff  :      600.00
  volume of cell :      983.73
      direct lattice vectors                 reciprocal lattice vectors
     8.080044219 -0.010791428 -0.030958395     0.123956045  0.052253922  0.032509229
    -3.797679282  8.988181268  0.033147007     0.000283244  0.111247271  0.035147362
    -1.751017434 -4.276790998 13.550868773     0.000282498 -0.000152744  0.073784303
  length of vectors
     8.080110733  9.757605708 14.317229054     0.138392281  0.116667788  0.073785002

VASP's OUTCAR for polymorph S81, relaxed in r2SCAN+D3(BJ)
  FREE ENERGIE OF THE ION-ELECTRON SYSTEM (eV)
  ---------------------------------------------------
  free  energy   TOTEN  =      -641.60616112 eV
  energy  without entropy=     -641.60616112  energy(sigma->0) =     -641.60616112
 Edisp (eV)   -3.75878
  in kB      -1.08394    -0.79995    -0.96273    -0.00047    -0.00482    -0.02701
  external pressure =       -0.95 kB  Pullay stress =        0.00 kB
 VOLUME and BASIS-vectors are now :
 -----------------------------------------------------------------------------
  energy-cutoff  :      600.00
  volume of cell :     1014.60
      direct lattice vectors                 reciprocal lattice vectors
     7.971554599 -0.002907130 -0.008925280     0.125487829  0.056110848  0.019041981
    -3.961933382  8.864670773 -0.012067078     0.000054966  0.112848706  0.012335470
    -1.477974911 -1.569486988 14.364739827     0.000078016  0.000129662  0.069637099
  length of vectors
     7.971560125  9.709760535 14.525613568     0.138773987  0.113520911  0.069637263

VASP's OUTCAR for polymorph S81, relaxed in r2SCAN+D4
  FREE ENERGIE OF THE ION-ELECTRON SYSTEM (eV)
  ---------------------------------------------------
  free  energy   TOTEN  =      -641.04764443 eV
  energy  without entropy=     -641.04764443  energy(sigma->0) =     -641.04764443
  Edisp (eV):   -3.15433
  in kB      -1.07718    -0.59065    -0.94244    -0.01601    -0.06858    -0.07771
  external pressure =       -0.87 kB  Pullay stress =        0.00 kB
 VOLUME and BASIS-vectors are now :
 -----------------------------------------------------------------------------
  energy-cutoff  :      600.00
  volume of cell :     1028.97
      direct lattice vectors                 reciprocal lattice vectors
     7.987232695 -0.003216700 -0.013989229     0.125255707  0.055882121  0.019066236
    -3.970061680  8.906606696 -0.023454441     0.000066992  0.112338769  0.012418348
    -1.489865441 -1.599222560 14.474912636     0.000121161  0.000236035  0.069123594
  length of vectors
     7.987245594  9.751388757 14.638999544     0.138474997  0.113023090  0.069124103

VASP's OUTCAR for polymorph S81, relaxed in r2SCAN+rVV10
  FREE ENERGIE OF THE ION-ELECTRON SYSTEM (eV)
  ---------------------------------------------------
  free  energy   TOTEN  =      -627.26726262 eV
  energy  without entropy=     -627.26726262  energy(sigma->0) =     -627.26726262
  in kB      -1.20157    -1.16132    -1.16700    -0.03607    -0.04425    -0.09414
  external pressure =       -1.18 kB  Pullay stress =        0.00 kB
 VOLUME and BASIS-vectors are now :
 -----------------------------------------------------------------------------
  energy-cutoff  :      600.00
  volume of cell :      994.83
      direct lattice vectors                 reciprocal lattice vectors
     7.946655625  0.006637737 -0.059889016     0.125927690  0.056586369  0.018026521
    -3.953675106  8.788165202  0.032552827    -0.000002579  0.113742805  0.012264320
    -1.349384769 -1.536483141 14.249499841     0.000529266 -0.000022018  0.070225647
  length of vectors
     7.946884067  9.636620474 14.395480729     0.139229148  0.114402095  0.070227645

VASP's OUTCAR for polymorph S31, relaxed in r2SCAN+D3(BJ)
  FREE ENERGIE OF THE ION-ELECTRON SYSTEM (eV)
  ---------------------------------------------------
  free  energy   TOTEN  =      -641.60401812 eV
  energy  without entropy=     -641.60401812  energy(sigma->0) =     -641.60401812
 Edisp (eV)   -3.73712
  in kB      -0.20102    -0.23385    -0.23611     0.01185     0.01013     0.04685
  external pressure =       -0.22 kB  Pullay stress =        0.00 kB
 VOLUME and BASIS-vectors are now :
 -----------------------------------------------------------------------------
  energy-cutoff  :      600.00
  volume of cell :     1015.87
      direct lattice vectors                 reciprocal lattice vectors
     8.091521684 -0.001092770 -0.005277398     0.123585629 -0.054244342  0.010435675
     3.984458272  9.076583514 -0.006562014    -0.000003163  0.110155005 -0.027658580
     0.356346746  3.472418862 13.829458732     0.000047159  0.000031568  0.072300268
  length of vectors
     8.091523479  9.912634315 14.263190546     0.135368976  0.113574303  0.072300291

VASP's OUTCAR for polymorph S31, relaxed in r2SCAN+D4
  FREE ENERGIE OF THE ION-ELECTRON SYSTEM (eV)
  ---------------------------------------------------
  free  energy   TOTEN  =      -641.05467651 eV
  energy  without entropy=     -641.05467651  energy(sigma->0) =     -641.05467651
  Edisp (eV):   -3.13826
  in kB      -0.46081    -0.44063    -0.49904     0.02510    -0.00446     0.05176
  external pressure =       -0.47 kB  Pullay stress =        0.00 kB
 VOLUME and BASIS-vectors are now :
 -----------------------------------------------------------------------------
  energy-cutoff  :      600.00
  volume of cell :     1030.51
      direct lattice vectors                 reciprocal lattice vectors
     8.112608926  0.000534754 -0.011345198     0.123283068 -0.053958952  0.010441513
     3.996661783  9.128808282 -0.013388235    -0.000045601  0.109523037 -0.027445666
     0.347646440  3.486334221 13.911779555     0.000100495  0.000061397  0.071863632
  length of vectors
     8.112616877  9.965371307 14.346183978     0.134978919  0.112909531  0.071863729

VASP's OUTCAR for polymorph S31, relaxed in r2SCAN+rVV10
  FREE ENERGIE OF THE ION-ELECTRON SYSTEM (eV)
  ---------------------------------------------------
  free  energy   TOTEN  =      -627.26270883 eV
  energy  without entropy=     -627.26270883  energy(sigma->0) =     -627.26270883
  in kB      -0.38740    -0.65373    -0.45546     0.06542    -0.10186     0.05681
  external pressure =       -0.50 kB  Pullay stress =        0.00 kB
 VOLUME and BASIS-vectors are now :
 -----------------------------------------------------------------------------
  energy-cutoff  :      600.00
  volume of cell :      997.83
      direct lattice vectors                 reciprocal lattice vectors
     8.062506623 -0.003916815  0.068012506     0.123906145 -0.054768618  0.011635627
     3.975968013  8.996883588  0.008595042     0.000291594  0.111047649 -0.028171664
     0.250270248  3.486458591 13.745585145    -0.000613264  0.000201555  0.072710675
  length of vectors
     8.062794434  9.836275200 14.183058192     0.135969563  0.114565736  0.072713540

VASP's OUTCAR for polymorph S489, relaxed in r2SCAN+D3(BJ)
  FREE ENERGIE OF THE ION-ELECTRON SYSTEM (eV)
  ---------------------------------------------------
  free  energy   TOTEN  =      -641.38497086 eV
  energy  without entropy=     -641.38497086  energy(sigma->0) =     -641.38497086
 Edisp (eV)   -3.65247
  in kB      -0.38416    -0.41048    -0.48480    -0.04423    -0.02199     0.01627
  external pressure =       -0.43 kB  Pullay stress =        0.00 kB
 VOLUME and BASIS-vectors are now :
 -----------------------------------------------------------------------------
  energy-cutoff  :      600.00
  volume of cell :     1040.71
      direct lattice vectors                 reciprocal lattice vectors
    10.287894369 -0.037010290  0.033432624     0.097121865 -0.042781423 -0.022817307
     4.313563685  9.762815050  0.055844974     0.000398020  0.102306379 -0.009224598
     2.840084481  0.922927825 10.358371269    -0.000315616 -0.000413482  0.096663651
  length of vectors
    10.288015263 10.673448741 10.780247260     0.108551998  0.102722183  0.096665051

VASP's OUTCAR for polymorph S489, relaxed in r2SCAN+D4
  FREE ENERGIE OF THE ION-ELECTRON SYSTEM (eV)
  ---------------------------------------------------
  free  energy   TOTEN  =      -640.85277517 eV
  energy  without entropy=     -640.85277517  energy(sigma->0) =     -640.85277517
  Edisp (eV):   -3.07727
  in kB      -0.54516    -0.52881    -0.56169    -0.04946    -0.05215    -0.00589
  external pressure =       -0.55 kB  Pullay stress =        0.00 kB
 VOLUME and BASIS-vectors are now :
 -----------------------------------------------------------------------------
  energy-cutoff  :      600.00
  volume of cell :     1054.05
      direct lattice vectors                 reciprocal lattice vectors
    10.324038273 -0.047156222  0.033618481     0.096741204 -0.042427393 -0.022624718
     4.319179686  9.806759063  0.078119079     0.000495758  0.101827121 -0.009412736
     2.849264056  0.947991396 10.405452843    -0.000316278 -0.000627392  0.096247221
  length of vectors
    10.324200704 10.716059867 10.830071201     0.108031579  0.102262447  0.096249786
